# Phonon polaritons: Yb4Pb3Se3N12, polymorph S17

The nominal charges in Yb4Pb3Se3N12 are Yb +3, Pb +4, Se +4 and N -3.

Settings, polymorph S17 of Yb4Pb3Se3N12
Our DFT code, 500 eV, 0 K, no spin–orbit coupling; structure and forces: r²SCAN+rVV10 with a Hubbard U of 5.63 eV on Yb; field response: HSE06
U of 5.63 eV on Yb: the same as in the magnetic calculations, where it is calculated by linear response but marked as unsettled
collinear spins, 2.0 μB in the cell: opposed moments (3 Yb up, 1 Yb down); the magnetic calculations found this polymorph's lowest order in another arrangement of its atoms, so it isn't used here
not calculated: line widths, free carriers

Widest hyperbolic ranges of the undamped permittivity (a weak mode's narrow break can end one,
  so the unbroken band may be wider), polymorph S17 of Yb4Pb3Se3N12
modes within their noise of zero: 42 cm⁻¹ (A)
cm⁻¹     µm
321–422  23.7–31.2
109–142  70.6–91.7
423–450  22.2–23.6

Surface polaritons: where the undamped ε rises through −1 at the top of its widest band under −1, from the diagonal entries only
x: 447 cm⁻¹ (of its highest band: 464)
y: 390 cm⁻¹ (of its highest band: 435)
z: 505 cm⁻¹ (of its highest band: 534)
a break under 0.5 cm⁻¹ doesn't end a band here, and crossings within 1 cm⁻¹ of a mode count only as the end of the widest
